# Inelastic neutron scattering: Cs8Sr2Mn2HgPb3Br24, polymorph S446

The nominal charges in Cs8Sr2Mn2HgPb3Br24 are Cs +1, Sr +2, Mn +2, Hg +2, Pb +2 and Br -1.

Inelastic neutron scattering of polymorph S446: peaks of a powder's coherent one-phonon spectrum at 20 K, from the learned potential's phonons, averaged over Q from 2 to 10 1/Å
A peak is a bin, 0.32 meV wide, that stands over three combined standard errors above the dip between it and any higher one. The search starts after the first bin that lies wholly above 0.1 THz, and at most the ten highest are listed.
| Energy (meV) | THz | S (fm² per meV and atom) | Standard error of S over ten batches of directions |
| --- | --- | --- | --- |
| 1.5 | 0.35 | 0.9294 | ±0.0260 |
| 2.4 | 0.59 | 0.8653 | ±0.0167 |
| 4.4 | 1.06 | 0.6047 | ±0.0056 |
| 8.6 | 2.07 | 0.3111 | ±0.0046 |
| 9.9 | 2.39 | 0.2639 | ±0.0030 |
| 10.5 | 2.54 | 0.2344 | ±0.0028 |
| 11.2 | 2.70 | 0.1812 | ±0.0025 |
| 13.1 | 3.17 | 0.0973 | ±0.0021 |
| 14.7 | 3.56 | 0.0801 | ±0.0017 |
| 22.5 | 5.44 | 0.0481 | ±0.0011 |

Limits and warnings
The bars cover the sampling alone. Incoherent scattering, absorption, scattering by several phonons and the modes' widths are left out, as is which Q and E an instrument can reach.
For these phonons DFT's structure of S446 was relaxed afresh in the learned potential, which changed it by −1.0% in volume and up to 0.31 Å in an atom's place. The phonons are those of the result, which can differ from the search's structure too.
With the force constants interpolated between the supercell's own wave vectors, S446 has imaginary modes down to 0.21i THz, which are left out of any sum that meets them. At q = (7/17, −7/17, 4/17) in the conventional cell's reciprocal axes, interpolation gives 0.21i THz, and a supercell that holds that wave vector gives 0.21i THz. So the potential has a weak instability there, and values that hang on the lowest modes are unsure.
In S446 50% of the rms force at 300 K isn't harmonic, so its values at that temperature and above are rough.
For Cs in S446 42% of the rms force isn't harmonic at 100 K, so that element's motion is rough from there.
No separate long-range electric term is added to the phonons, so the splitting of longitudinal from transverse optical modes is missing at Γ and rough near it.
Neutrons are strongly absorbed by natural Hg, and that absorption is left out.
The potential has no spins, and magnetic scattering is left out.

Wall time and hardware
The phonons, the pair distributions and the neutron spectra together, in the learned potential, for S446 (40 atoms in the cell): 33 s on one H100 and 20 CPU cores, both shared with up to five other calculations.
